# Thermoelectric transport: LiSn2Pd2Cl9, polymorph S4

The nominal charges in LiSn2Pd2Cl9 are Li +1, Sn +2, Pd +2 and Cl -1.

Seebeck coefficient from the bands alone at 300 K, by net doping, for S4 with a gap of 3.39 eV, in μV/K (VASP, r²SCAN without spin–orbit coupling; BoltzTraP2; ± is the largest change with a tenth of the k-points left out)
| State | Carriers | 10¹⁸ per cm³ | 10¹⁹ | 10²⁰ | 10¹⁹, with the rate following the density of states |
| --- | --- | --- | --- | --- | --- |
| S4 | holes | +639 | +441 ± 1 | +245 | +419 |
| S4 | electrons (too heavy for band transport) | −629 | −430 ± 1 | −234 | −403 |

No power factor or zT
Neither is given for holes and electrons, since their scattering wasn't calculated.
